# Local structure and the atoms' vibrations: Rb3Er2Cl3O12, polymorph S2

The nominal charges in Rb3Er2Cl3O12 are Rb +1, Er +3, Cl +5 and O -2.

Local structure and the atoms' vibrations of polymorph S2: near contacts, from the learned potential's harmonic phonons
| Pair | Contacts in the primitive cell | Mean length (Å) | Static variance (Å²) | Thermal σ² at 20 K (Å²) | At 300 K | Range of lengths (Å) | Range of σ² at 300 K |
| --- | --- | --- | --- | --- | --- | --- | --- |
| O–O from 1.21 Å | 8 | 1.208 | 0.0000 | 0.0013 | 0.0013 | 1.208 to 1.208 | 0.0013 to 0.0013 |
| O–O from 1.51 Å | 2 | 1.508 | 0.0000 | 0.0025 | 0.0026 | 1.508 to 1.508 | 0.0026 to 0.0026 |
| Cl–O | 32 | 3.638 | 0.0176 | 0.0144 | 0.1022 | 3.409 to 3.859 | 0.0129 to 0.5037 |
| Rb–O | 4 | 2.776 | 0.0003 | 0.0049 | 0.0149 | 2.753 to 2.796 | 0.0146 to 0.0156 |
| Er–O | 24 | 2.321 | 0.0164 | 0.0036 | 0.0071 | 2.154 to 2.597 | 0.0038 to 0.0169 |
| Rb–Cl | 28 | 3.168 | 0.0031 | 0.0048 | 0.0173 | 3.109 to 3.335 | 0.0127 to 0.0382 |
| Er–Cl | 4 | 2.771 | 0.0018 | 0.0032 | 0.0084 | 2.728 to 2.821 | 0.0068 to 0.0099 |

The atoms' vibrations in S2, where β is the reduced partition function ratio for a nominal isotope one unit heavier than the element's mean mass
| Element | Kinetic energy at 300 K (meV) | Mean force constant (N/m) | 1000 ln β per mass unit at 300 K | At 600 K |
| --- | --- | --- | --- | --- |
| O | 55.02 | 323 | 36.97 | 12.25 |
| Cl | 40.55 | 50 | 1.88 | 0.47 |
| Rb | 39.44 | 45 | 0.30 | 0.07 |
| Er | 40.58 | 246 | 0.41 | 0.11 |

Limits and warnings
The motion is harmonic, so the peaks are symmetric. These values have no error bar of their own. In a shaken cell the potential's harmonic forces are 0.97 times r²SCAN+rVV10's (with parallel spins, and no U), and σ² goes as the inverse square root of that ratio when cold and as its inverse when hot.
With the force constants interpolated between the supercell's own wave vectors, S2 has imaginary modes down to 0.10i THz, which are left out of any sum that meets them. At q = (0, 0, 1/2) in the conventional cell's reciprocal axes, interpolation gives 0.10i THz, and a supercell that holds that wave vector gives 0.14 THz. So that mode is an artefact of the interpolation.
The potential has no spins, so magnetic order, its heat capacity and its coupling to the lattice are left out.
In S2 94% of the rms force at 100 K isn't harmonic, so its values at that temperature and above are rough.
No separate long-range electric term is added to the phonons, so the splitting of longitudinal from transverse optical modes is missing at Γ and rough near it.
The Cl–O shell has no clear end, as the next distance after 3.859 Å is 4.211 Å.
A shell ends at the widest gap in its distances that begins within 1.35 times the shortest. For loose contacts a small change of structure can move that end far, so their counts and means can't be compared between polymorphs. The Cl–O contacts stop at 3.859 Å, and the next is at 4.211 Å.

Wall time and hardware
The phonons, the pair distributions and the neutron spectra together, in the learned potential, for S2 (40 atoms in the cell): 58 s on one H100 and 20 CPU cores, both shared with up to five other calculations.
